# Thermal expansion and heat capacity: KAsPo3, polymorph S55

The nominal charges in KAsPo3 are K +1, As +5 and Po -2.

Thermal expansion and heat capacity of polymorph S55, from harmonic phonons in PET-MAD
| T (K) | Heat capacity at a fixed cell (J/(K mol of atoms)) | Vibrational entropy (J/(K mol of atoms)) |
| --- | --- | --- |
| 50 | 17.24 | 15.75 |
| 100 | 22.04 | 29.55 |
| 150 | 23.46 | 38.80 |
| 200 | 24.03 | 45.64 |
| 250 | 24.31 | 51.03 |
| 300 | 24.47 | 55.48 |
| 350 | 24.56 | 59.26 |
| 400 | 24.63 | 62.55 |
| 450 | 24.67 | 65.45 |
| 500 | 24.70 | 68.05 |
| 600 | 24.74 | 72.56 |
| 700 | 24.77 | 76.37 |
| 800 | 24.79 | 79.68 |
| 900 | 24.80 | 82.60 |
| 1000 | 24.80 | 85.22 |

Limits and warnings
Polymorph S55's thermal expansion couldn't be calculated. To first order, warming to 300 K would strain it by 1.0% in the mean and 3.1% along one direction, and that theory is used only up to 1.7% and 3%. On the 12×10×8 mesh that gives the expansion, which can miss softer modes between its points, its lowest interpolated branch reaches 0.52i THz, and so soft a branch can make the strains from warming far too large.
For these phonons DFT's structure of S55 was relaxed afresh in PET-MAD, which changed it by 11.5% in volume and up to 1.04 Å in an atom's place. The phonons are those of the result, which can differ from the search's structure too.
With the force constants interpolated between the supercell's own wave vectors, S55 has imaginary modes down to 0.54i THz, which are left out of any sum that meets them. At q = (0, 0, 1/2) in the conventional cell's reciprocal axes, interpolation gives 0.54i THz, and a supercell that holds that wave vector gives 0.23 THz. So that mode is an artefact of the interpolation. False softness tends to overstate the atoms' thermal motion, and makes other values that hang on the lowest modes less sure.
In S55 52% of the rms force at 600 K isn't harmonic, so its values at that temperature and above are rough.
No separate long-range electric term is added to the phonons, so the splitting of longitudinal from transverse optical modes is missing at Γ and rough near it.
Values above room temperature assume that the phase survives.

Potential
The potential here is PET-MAD (pet-mad-s v1.6.0), an open one that learned r²SCAN and covers these elements. It has no spin–orbit coupling, and no bar covers that. Po is given a mass of 208.98, and the heat and damage of radioactive decay are left out.

Wall time and hardware
The relaxation and the phonons at rest, under strain and at each volume, with their tests, in PET-MAD, for S55 (20 atoms in the cell): 346 s on 60 CPU cores, of which the potential used 32.
